# The study of a defect in HSE06 for S64: NaLi6Cr8CuO28

Its self-consistent runs, the preliminary ones and those for corrections included. Energies and band edges depend on the cutoff and k-points, and different programs and functionals share no zero. A gap that is reported also takes in k-points off these meshes
| Program | Functional | Cutoff (eV) | Cell | Å³/atom | k-points | Energy (eV) | Band edges on its mesh (eV) | Pressure (GPa) | Largest force (eV/Å) |
| --- | --- | --- | --- | --- | --- | --- | --- | --- | --- |
| Our DFT code | r2scan+rvv10 | 500 | Na1Li6Cu1Cr8O28 | 12.801 | 14 | −52326.89210 | 4.0230 4.9797 | −0.183 | 0.0870 |
| Our DFT code | r2scan+rvv10 | 500 | Na1Li6Cu1Cr8O28 | 12.778 | 19 | −52326.89354 | 4.0496 4.9763 | 0.011 | 0.0092 |
| Our DFT code | r2scan+rvv10 | 500 | Na1Li6Cu1Cr8O28 | 12.778 | 52 | −52326.89353 | 4.0542 4.9703 | 0.011 | 0.0092 |
| Our DFT code | r2scan+rvv10 | 500 | Na1Li6Cu1Cr8O28 | 12.778 | 38 | −52326.89354 | 4.0542 4.9703 | 0.011 | 0.0092 |
| Our DFT code | r2scan (the frozen core as stored) | 500 | Na1Li6Cu1Cr8O28 | 12.778 | 14 | −52344.15198 | 4.0533 5.0101 | 0.793 | 0.0507 |
| Our DFT code | r2scan (the frozen core as stored) | 500 | Na1Li6Cu1Cr8O28 | 12.778 | 38 | −52344.15197 | 4.0626 4.9799 | 0.793 | 0.0507 |
| Our DFT code | r2scan (the frozen core as stored) | 500 | Na1Li6Cu1Cr8O28 | 12.778 | 38 | −52344.15197 | 4.0626 4.9799 |  |  |
| Our DFT code | hse06 (the frozen core as stored) | 500 | Na1Li6Cu1Cr8O28 | 12.778 | 7 | −52233.72834 | 3.7474 5.3694 |  |  |
| Our DFT code | r2scan (the frozen core as stored) | 500 | Na1Li6Cu1Cr8O28 | 12.778 | 19 | −52344.15197 | 4.0581 4.9858 | 0.793 | 0.0507 |
| VASP | r2scan | 420 | Na1Li6Cu1Cr8O28 | 12.778 | 19 | −401.82915 |  | −1.500 | 0.2119 |
| VASP | r2scan+rvv10 | 420 | Na1Li6Cu1Cr8O28 | 12.778 | 19 | −392.09915 |  | −2.288 | 0.2587 |
| Our DFT code | r2scan | 500 | Na1Li6Cu1Cr8O28 | 12.778 | 14 | −52344.12887 | 4.0552 5.0127 | 0.824 | 0.0447 |
| Our DFT code | r2scan | 500 | Na1Li6Cu1Cr8O28 | 12.778 | 38 | −52344.12885 | 4.0646 4.9825 | 0.824 | 0.0447 |
| Our DFT code | r2scan | 500 | Na1Li6Cu1Cr8O28 | 12.778 | 26 | −52344.12884 | 4.0646 4.9825 |  |  |

Its other runs
| Program | Run | Functional | Cutoff or basis | Atoms | k-mesh | Charge | Energy (eV) | Levels round the gap (eV) |
| --- | --- | --- | --- | --- | --- | --- | --- | --- |
| VASP | supercell | pbesol | 300 eV | 88 | one point |  | −638.36694 | 1.852 1.894 2.804 2.820 |
| VASP | supercell | pbesol | 300 eV | 87 | one point | -1 | −630.49336 | 1.227 1.634 2.636 2.701 |
| VASP | supercell | pbesol | 300 eV | 87 | one point | +1 | −632.62266 | 0.475 0.512 0.709 2.274 |
| VASP | supercell | pbesol | 300 eV | 87 | one point | +1 | −632.60864 | 0.482 0.519 0.707 2.281 |
| VASP | supercell | pbesol | 300 eV | 87 | one point | +1 | −631.70565 | 1.244 1.758 1.946 2.219 |
| VASP | supercell | pbesol | 300 eV | 87 | one point |  | −631.97563 | 0.518 0.631 2.403 2.530; 0.482 0.705 1.285 2.461 |
| VASP | supercell | pbesol | 300 eV | 87 | one point |  | −631.97053 | 0.513 0.637 2.416 2.531; 0.498 0.694 1.297 2.473 |
| VASP | supercell | pbesol | 300 eV | 87 | one point |  | −631.97146 | 0.522 0.640 2.410 2.532; 0.486 0.711 1.295 2.466 |
| VASP | supercell | r2scan+rvv10 | 420 eV | 88 | one point |  | −784.25017 | 1.480 1.515 2.516 2.548 |
| VASP | supercell | r2scan+rvv10 | 420 eV | 87 | one point | -1 | −770.43183 | 0.834 1.251 2.345 2.408 |
| VASP | supercell | r2scan+rvv10 | 420 eV | 87 | one point | +1 | −770.44292 | 0.860 1.392 1.587 1.879 |
| VASP | supercell distorted for a carrier | pbesol | 300 eV | 87 | one point | -1 | −630.38460 | 1.271 1.867 2.704 2.742 |
| VASP | supercell distorted for a carrier | pbesol | 300 eV | 87 | one point | -1 | −630.39380 | 1.270 1.858 2.701 2.738 |
| VASP | supercell distorted for a carrier | pbesol | 300 eV | 87 | one point | -1 | −630.38944 | 1.272 1.866 2.704 2.742 |
| VASP | supercell distorted for a carrier | pbesol | 300 eV | 87 | one point | -1 | −630.42022 | 1.276 1.826 2.694 2.735 |
| VASP | supercell distorted for a carrier | pbesol | 300 eV | 87 | one point | -1 | −630.37662 | 1.268 1.877 2.706 2.742 |
| VASP | supercell distorted for a carrier | r2scan+rvv10 | 420 eV | 87 | one point | -1 | −770.31358 | 0.892 1.515 2.428 2.452 |
| VASP | supercell | pbesol | 300 eV | 87 | one point | -1 | −630.50208 | 1.231 1.638 2.636 2.698 |
| VASP | supercell | pbesol | 300 eV | 88 | one point |  | −638.35765 | 1.853 1.900 2.807 2.824 |
| VASP | supercell | hse06 | 420 eV | 87 | one point | -1 | −768.66020 | 0.284 0.954 2.743 2.842 |
| VASP | supercell | hse06 | 420 eV | 88 | one point |  | −775.07648 | 1.202 1.240 2.909 2.943 |
| VASP | supercell | hse06 | 420 eV | 87 | one point |  | −770.57529 | −0.928 −0.899 2.530 2.684; −0.917 −0.899 2.096 2.627 |
